# More states and competing phases in DFT: KRb3Ca6Au2F18

DFT here is VASP in r²SCAN+rVV10.

S2, as DFT relaxed it:
P1; a 3.537, b 12.131, c 22.450, α 89.7, β 89.8, γ 88.5
K 0.236 0.210 0.354
K 0.376 0.483 0.107
Rb 0.268 0.989 0.945
Rb 0.283 0.246 0.863
Rb 0.106 0.986 0.601
Rb 0.282 0.474 0.615
Rb 0.255 0.461 0.444
Rb 0.243 0.983 0.115
Ca 0.316 0.235 0.705
Ca 0.781 0.985 0.774
Ca 0.788 0.512 0.780
Ca 0.280 0.747 0.858
Ca 0.740 0.715 0.522
Ca 0.265 0.736 0.690
Ca 0.214 0.227 0.202
Ca 0.737 0.947 0.278
Ca 0.746 0.470 0.274
Ca 0.243 0.709 0.357
Ca 0.782 0.738 0.024
Ca 0.259 0.721 0.191
Au 0.641 0.214 0.521
Au 0.817 0.473 0.951
Au 0.685 0.987 0.445
Au 0.851 0.251 0.029
F 0.761 0.535 0.528
F 0.625 0.902 0.522
F 0.776 0.607 0.684
F 0.774 0.864 0.870
F 0.278 0.039 0.831
F 0.753 0.846 0.675
F 0.283 0.745 0.961
F 0.767 0.412 0.868
F 0.294 0.049 0.709
F 0.813 0.330 0.667
F 0.279 0.628 0.774
F 0.801 0.191 0.766
F 0.297 0.400 0.761
F 0.772 0.173 0.952
F 0.531 0.164 0.604
F 0.271 0.847 0.771
F 0.239 0.722 0.587
F 0.788 0.633 0.861
F 0.865 0.550 0.030
F 0.763 0.916 0.030
F 0.771 0.609 0.175
F 0.736 0.826 0.361
F 0.748 0.056 0.363
F 0.749 0.849 0.184
F 0.240 0.708 0.460
F 0.246 0.412 0.330
F 0.229 0.057 0.256
F 0.716 0.133 0.161
F 0.253 0.609 0.272
F 0.729 0.263 0.265
F 0.248 0.411 0.210
F 0.747 0.273 0.439
F 0.933 0.321 0.109
F 0.245 0.830 0.274
F 0.281 0.731 0.088
F 0.750 0.592 0.369
K has 7 or 8 F at 2.50–3.01 Å; Rb has 6 to 8 F at 2.61–3.12 Å; Ca has 6 to 8 F at 2.17–2.60 Å; Au has 2 F at 2.00–2.02 Å.

The relaxation of S2 on the coarser k-mesh, printed by the script:
step   energy/eV  volume/Å³  force/(eV/Å)  pressure/GPa  cycles
   1   -755.5035    972.355        0.3103        -0.263      15
   2  -755.49968    953.036        0.3202         0.814       5
   3  -755.54997    963.047        0.0239        -0.006      19

VASP's OSZICAR for S2, on the final 7×2×1 k-mesh:
       N       E                     dE             d eps       ncg     rms          rms(c)
DAV:   1    -0.755810765611E+03   -0.75581E+03   -0.15360E+01  8750   0.239E+01    0.813E+01
DAV:   2    -0.755681005738E+03    0.12976E+00   -0.39093E+00  9120   0.123E+01    0.524E+01
DAV:   3    -0.755610982943E+03    0.70023E-01   -0.99313E-01  9710   0.668E+00    0.838E+00
DAV:   4    -0.755572415045E+03    0.38568E-01   -0.27315E-01  9750   0.393E+00    0.611E+00
DAV:   5    -0.755568449763E+03    0.39653E-02   -0.72885E-02 10170   0.108E+00    0.126E+00
DAV:   6    -0.755567083785E+03    0.13660E-02   -0.18173E-02 10380   0.764E-01    0.316E+00
DAV:   7    -0.755564001015E+03    0.30828E-02   -0.50342E-03 10100   0.392E-01    0.785E-01
DAV:   8    -0.755563178116E+03    0.82290E-03   -0.32819E-03 10280   0.319E-01    0.161E+00
DAV:   9    -0.755561782532E+03    0.13956E-02   -0.18519E-03  9300   0.294E-01    0.142E-01
DAV:  10    -0.755561862522E+03   -0.79990E-04   -0.91126E-04 10170   0.132E-01    0.111E-01
DAV:  11    -0.755561786478E+03    0.76044E-04   -0.14648E-04  6980   0.584E-02    0.223E-01
DAV:  12    -0.755561614599E+03    0.17188E-03   -0.31343E-04  8140   0.110E-01    0.133E-01
DAV:  13    -0.755561592792E+03    0.21807E-04   -0.21488E-04  7550   0.585E-02    0.433E-02
DAV:  14    -0.755561590017E+03    0.27751E-05   -0.38373E-05  4610   0.324E-02
   1 F= -.75556159E+03 E0= -.75556159E+03  d E =-.799900E-15

S3, as DFT relaxed it:
P1; a 3.537, b 12.137, c 22.462, α 90.1, β 90.0, γ 91.5
K 0.471 0.018 0.642
K 0.364 0.250 0.397
Rb 0.491 0.765 0.555
Rb 0.643 0.755 0.897
Rb 0.479 0.245 0.886
Rb 0.505 0.237 0.058
Rb 0.519 0.981 0.143
Rb 0.517 0.753 0.387
Ca 0.444 0.007 0.794
Ca 0.976 0.760 0.724
Ca 0.972 0.282 0.720
Ca 0.479 0.519 0.644
Ca 0.020 0.486 0.979
Ca 0.498 0.506 0.810
Ca 0.548 0.997 0.302
Ca 0.024 0.715 0.225
Ca 0.014 0.243 0.230
Ca 0.517 0.479 0.145
Ca 0.976 0.508 0.479
Ca 0.504 0.490 0.313
Au 0.110 0.989 0.973
Au 0.930 0.239 0.551
Au 0.065 0.751 0.056
Au 0.894 0.023 0.479
F 0.000 0.307 0.973
F 0.128 0.673 0.978
F 0.986 0.377 0.816
F 0.985 0.636 0.631
F 0.478 0.817 0.668
F 0.011 0.616 0.827
F 0.476 0.517 0.541
F 0.983 0.174 0.633
F 0.469 0.821 0.789
F 0.947 0.103 0.832
F 0.481 0.399 0.726
F 0.959 0.965 0.732
F 0.463 0.170 0.738
F 0.981 0.951 0.558
F 0.215 0.932 0.892
F 0.490 0.620 0.729
F 0.520 0.492 0.914
F 0.971 0.402 0.639
F 0.879 0.321 0.473
F 0.996 0.687 0.472
F 0.993 0.378 0.328
F 0.025 0.594 0.143
F 0.002 0.815 0.138
F 0.013 0.619 0.319
F 0.521 0.480 0.042
F 0.511 0.188 0.173
F 0.532 0.826 0.248
F 0.046 0.905 0.342
F 0.509 0.381 0.231
F 0.032 0.037 0.240
F 0.515 0.182 0.295
F 0.008 0.053 0.053
F 0.802 0.086 0.398
F 0.516 0.599 0.230
F 0.477 0.501 0.415
F 0.010 0.363 0.133
K has 6 or 8 F at 2.51–2.83 Å; Rb has 6 to 8 F at 2.60–3.12 Å; Ca has 6 to 8 F at 2.17–2.64 Å; Au has 2 F at 1.99–2.03 Å.

The relaxation of S3 on the coarser k-mesh, printed by the script:
step   energy/eV  volume/Å³  force/(eV/Å)  pressure/GPa  cycles
   1  -755.49725    973.023         0.313        -0.271      15
   2  -755.49154    953.691        0.3197         0.816       5
   3  -755.54185    964.018        0.0241        -0.017       5

VASP's OSZICAR for S3, on the final 7×2×1 k-mesh:
       N       E                     dE             d eps       ncg     rms          rms(c)
DAV:   1    -0.755787743649E+03   -0.75579E+03   -0.15169E+01  8810   0.240E+01    0.809E+01
DAV:   2    -0.755675778316E+03    0.11197E+00   -0.39787E+00  9170   0.119E+01    0.534E+01
DAV:   3    -0.755607473175E+03    0.68305E-01   -0.10286E+00  9890   0.705E+00    0.115E+01
DAV:   4    -0.755564196304E+03    0.43277E-01   -0.29815E-01  9630   0.412E+00    0.633E+00
DAV:   5    -0.755560182138E+03    0.40142E-02   -0.81669E-02 10190   0.118E+00    0.107E+00
DAV:   6    -0.755558690576E+03    0.14916E-02   -0.18796E-02 10390   0.756E-01    0.275E+00
DAV:   7    -0.755556050191E+03    0.26404E-02   -0.51021E-03 10100   0.395E-01    0.774E-01
DAV:   8    -0.755554998685E+03    0.10515E-02   -0.30589E-03 10250   0.277E-01    0.150E+00
DAV:   9    -0.755553498657E+03    0.15000E-02   -0.17047E-03  9100   0.325E-01    0.142E-01
DAV:  10    -0.755553481800E+03    0.16858E-04   -0.14805E-03  9960   0.156E-01    0.439E-01
DAV:  11    -0.755553435275E+03    0.46525E-04   -0.19530E-04  8030   0.676E-02    0.336E-01
DAV:  12    -0.755553368296E+03    0.66978E-04   -0.71122E-05  5500   0.679E-02    0.629E-02
DAV:  13    -0.755553359044E+03    0.92520E-05   -0.17488E-04  6860   0.450E-02
   1 F= -.75555336E+03 E0= -.75555336E+03  d E =-.497976E-74

S4, as DFT relaxed it:
P21; a 3.541, b 22.510, c 12.082, α 90.0, β 91.6, γ 90.0
K 2a 0.533 0.356 0.982
Rb 2a 0.511 0.443 0.234
Rb 2a 0.335 0.102 0.243
Rb 2a 0.519 0.114 0.756
Ca 2a 0.556 0.204 0.994
Ca 2a 0.023 0.274 0.241
Ca 2a 0.028 0.279 0.719
Ca 2a 0.521 0.357 0.481
Ca 2a 0.975 0.022 0.513
Ca 2a 0.504 0.190 0.493
Au 2a 0.871 0.021 0.014
Au 2a 0.085 0.446 0.759
F 2a 0.996 0.028 0.693
F 2a 0.854 0.022 0.326
F 2a 0.015 0.184 0.623
F 2a 0.015 0.368 0.363
F 2a 0.521 0.330 0.184
F 2a 0.991 0.175 0.383
F 2a 0.526 0.459 0.479
F 2a 0.022 0.365 0.828
F 2a 0.535 0.209 0.180
F 2a 0.053 0.166 0.899
F 2a 0.519 0.274 0.601
F 2a 0.042 0.266 0.036
F 2a 0.538 0.260 0.830
F 2a 0.019 0.440 0.046
F 2a 0.756 0.103 0.065
F 2a 0.511 0.271 0.381
F 2a 0.476 0.087 0.506
F 2a 0.028 0.361 0.597
K has 8 F at 2.50–2.83 Å; Rb has 6 to 8 F at 2.62–3.07 Å; Ca has 6 to 8 F at 2.18–2.58 Å; Au has 2 F at 2.00–2.02 Å.

The relaxation of S4 on the coarser k-mesh, printed by the script:
step   energy/eV  volume/Å³  force/(eV/Å)  pressure/GPa  cycles
   1  -755.49762      972.5        0.3059        -0.272      14
   2  -755.49263    953.179        0.3128         0.788      17
   3  -755.54285    962.497        0.0457        -0.003      20
   4  -755.53686    962.329        0.0882        -0.034      25
   5   -755.5472    962.639        0.0074         0.012      29

VASP's OSZICAR for S4, on the final 7×2×1 k-mesh:
       N       E                     dE             d eps       ncg     rms          rms(c)
DAV:   1    -0.756038527412E+03   -0.75604E+03   -0.17059E+01  8860   0.280E+01    0.855E+01
DAV:   2    -0.755694622203E+03    0.34391E+00   -0.46368E+00  9100   0.136E+01    0.557E+01
DAV:   3    -0.755638448533E+03    0.56174E-01   -0.13617E+00  9850   0.753E+00    0.955E+00
DAV:   4    -0.755570057795E+03    0.68391E-01   -0.41872E-01  9570   0.522E+00    0.713E+00
DAV:   5    -0.755573989564E+03   -0.39318E-02   -0.10758E-01 10150   0.107E+00    0.517E+00
DAV:   6    -0.755571463652E+03    0.25259E-02   -0.30027E-02 10270   0.112E+00    0.405E+00
DAV:   7    -0.755563651340E+03    0.78123E-02   -0.13581E-02  9290   0.665E-01    0.290E+00
DAV:   8    -0.755563519627E+03    0.13171E-03   -0.60645E-03  9610   0.488E-01    0.438E-01
DAV:   9    -0.755561910316E+03    0.16093E-02   -0.55367E-03  9780   0.403E-01    0.841E-01
DAV:  10    -0.755561189253E+03    0.72106E-03   -0.13865E-03  9820   0.220E-01    0.185E-01
DAV:  11    -0.755561115150E+03    0.74103E-04   -0.78136E-04 10210   0.127E-01    0.143E-01
DAV:  12    -0.755560961045E+03    0.15411E-03   -0.21467E-04  8390   0.837E-02    0.913E-02
DAV:  13    -0.755560924510E+03    0.36534E-04   -0.18081E-04  8010   0.566E-02    0.815E-02
DAV:  14    -0.755560918809E+03    0.57012E-05   -0.48547E-05  4830   0.358E-02
   1 F= -.75556092E+03 E0= -.75556092E+03  d E =-.133540E-23

S6, as DFT relaxed it:
P1; a 3.537, b 12.178, c 22.403, α 90.5, β 90.0, γ 91.5
K 0.730 0.982 0.057
K 0.602 0.482 0.896
Rb 0.710 0.245 0.133
Rb 0.876 0.985 0.396
Rb 0.720 0.474 0.385
Rb 0.745 0.467 0.557
Rb 0.758 0.211 0.642
Rb 0.756 0.987 0.890
Ca 0.686 0.237 0.291
Ca 0.220 0.988 0.223
Ca 0.212 0.512 0.220
Ca 0.720 0.748 0.143
Ca 0.260 0.715 0.478
Ca 0.740 0.736 0.310
Ca 0.787 0.229 0.801
Ca 0.263 0.946 0.725
Ca 0.253 0.474 0.729
Ca 0.756 0.710 0.645
Ca 0.216 0.743 0.979
Ca 0.743 0.724 0.813
Au 0.347 0.220 0.471
Au 0.170 0.476 0.049
Au 0.301 0.980 0.556
Au 0.136 0.241 0.973
F 0.240 0.537 0.472
F 0.361 0.902 0.477
F 0.227 0.607 0.316
F 0.226 0.865 0.130
F 0.722 0.039 0.165
F 0.254 0.845 0.328
F 0.716 0.748 0.041
F 0.226 0.412 0.130
F 0.712 0.051 0.287
F 0.189 0.333 0.330
F 0.722 0.629 0.226
F 0.200 0.192 0.230
F 0.703 0.401 0.236
F 0.218 0.155 0.047
F 0.451 0.163 0.390
F 0.733 0.849 0.229
F 0.760 0.721 0.413
F 0.212 0.634 0.139
F 0.116 0.556 0.971
F 0.235 0.922 0.977
F 0.231 0.612 0.829
F 0.264 0.824 0.643
F 0.241 0.045 0.638
F 0.252 0.852 0.820
F 0.761 0.710 0.541
F 0.750 0.418 0.672
F 0.771 0.058 0.747
F 0.285 0.136 0.842
F 0.747 0.612 0.732
F 0.272 0.267 0.739
F 0.755 0.414 0.793
F 0.247 0.283 0.552
F 0.045 0.320 0.896
F 0.755 0.831 0.729
F 0.717 0.739 0.914
F 0.249 0.594 0.633
K has 6 or 8 F at 2.51–2.87 Å; Rb has 7 or 8 F at 2.61–3.14 Å; Ca has 6 to 8 F at 2.18–2.61 Å; Au has 2 F at 1.99–2.02 Å.

The relaxation of S6 on the coarser k-mesh, printed by the script:
step   energy/eV  volume/Å³  force/(eV/Å)  pressure/GPa  cycles
   1  -755.46255    973.833        0.3049        -0.269      14
   2  -755.45866    954.485         0.316         0.801       5
   3  -755.50493    964.486        0.0231        -0.016       5

VASP's OSZICAR for S6, on the final 7×2×1 k-mesh:
       N       E                     dE             d eps       ncg     rms          rms(c)
DAV:   1    -0.755816254400E+03   -0.75582E+03   -0.14001E+01  8880   0.256E+01    0.423E+01
DAV:   2    -0.755625216776E+03    0.19104E+00   -0.37295E+00  9140   0.118E+01    0.311E+01
DAV:   3    -0.755569002887E+03    0.56214E-01   -0.98241E-01  9960   0.681E+00    0.545E+00
DAV:   4    -0.755530652941E+03    0.38350E-01   -0.27929E-01  9470   0.376E+00    0.386E+00
DAV:   5    -0.755525126095E+03    0.55268E-02   -0.72422E-02 10330   0.117E+00    0.955E-01
DAV:   6    -0.755523575206E+03    0.15509E-02   -0.18461E-02 10350   0.714E-01    0.186E+00
DAV:   7    -0.755519881434E+03    0.36938E-02   -0.52241E-03  9860   0.475E-01    0.367E-01
DAV:   8    -0.755519865670E+03    0.15763E-04   -0.35999E-03 10280   0.276E-01    0.103E+00
DAV:   9    -0.755518375579E+03    0.14901E-02   -0.16568E-03  9450   0.324E-01    0.598E-01
DAV:  10    -0.755518004412E+03    0.37117E-03   -0.13022E-03  9940   0.196E-01    0.198E-01
DAV:  11    -0.755517972805E+03    0.31607E-04   -0.58504E-04 10100   0.989E-02    0.161E-01
DAV:  12    -0.755517921880E+03    0.50924E-04   -0.97721E-05  6630   0.534E-02    0.825E-02
DAV:  13    -0.755517882607E+03    0.39273E-04   -0.57037E-05  5380   0.607E-02    0.521E-02
DAV:  14    -0.755517888570E+03   -0.59635E-05   -0.12515E-04  6430   0.386E-02
   1 F= -.75551789E+03 E0= -.75551789E+03  d E =-.460555E-15

S11, as DFT relaxed it:
P21; a 3.538, b 22.391, c 12.197, α 90.0, β 91.7, γ 90.0
K 2a 0.509 0.441 0.245
Rb 2a 0.526 0.365 0.982
Rb 2a 0.347 0.102 0.242
Rb 2a 0.518 0.111 0.757
Ca 2a 0.554 0.206 0.992
Ca 2a 0.020 0.276 0.240
Ca 2a 0.026 0.277 0.716
Ca 2a 0.519 0.355 0.479
Ca 2a 0.977 0.021 0.519
Ca 2a 0.498 0.187 0.495
Au 2a 0.883 0.028 0.998
Au 2a 0.075 0.447 0.747
F 2a 0.997 0.022 0.698
F 2a 0.862 0.024 0.333
F 2a 0.012 0.182 0.624
F 2a 0.012 0.368 0.362
F 2a 0.516 0.333 0.189
F 2a 0.984 0.169 0.387
F 2a 0.523 0.458 0.476
F 2a 0.009 0.366 0.816
F 2a 0.531 0.211 0.178
F 2a 0.051 0.168 0.897
F 2a 0.516 0.272 0.600
F 2a 0.040 0.268 0.037
F 2a 0.536 0.261 0.828
F 2a 0.016 0.450 0.074
F 2a 0.774 0.107 0.066
F 2a 0.506 0.268 0.380
F 2a 0.478 0.085 0.517
F 2a 0.027 0.359 0.593
K has 8 F at 2.52–2.84 Å; Rb has 6 to 8 F at 2.62–2.99 Å; Ca has 6 to 8 F at 2.18–2.55 Å; Au has 2 F at 1.99–2.01 Å.

The relaxation of S11 on the coarser k-mesh, printed by the script:
step   energy/eV  volume/Å³  force/(eV/Å)  pressure/GPa  cycles
   1  -755.42564    975.499        0.2903         -0.28      15
   2  -755.42331    956.118        0.2981         0.749      14
   3  -755.46715    965.782        0.0176        -0.073      17

VASP's OSZICAR for S11, on the final 7×2×1 k-mesh:
       N       E                     dE             d eps       ncg     rms          rms(c)
DAV:   1    -0.755559398759E+03   -0.75556E+03   -0.12768E+01  7770   0.178E+01    0.732E+00
DAV:   2    -0.755499987295E+03    0.59411E-01   -0.14163E+00  9300   0.758E+00    0.678E+00
DAV:   3    -0.755499315257E+03    0.67204E-03   -0.19402E-01 10360   0.197E+00    0.643E+00
DAV:   4    -0.755497216977E+03    0.20983E-02   -0.32768E-02 10400   0.678E-01    0.608E+00
DAV:   5    -0.755482392876E+03    0.14824E-01   -0.41823E-02  9710   0.121E+00    0.151E+00
DAV:   6    -0.755480590278E+03    0.18026E-02   -0.20590E-02 10260   0.582E-01    0.131E+00
DAV:   7    -0.755480334553E+03    0.25573E-03   -0.48048E-03 10350   0.290E-01    0.792E-01
DAV:   8    -0.755479873867E+03    0.46069E-03   -0.13719E-03 10250   0.170E-01    0.440E-01
DAV:   9    -0.755479700952E+03    0.17291E-03   -0.68604E-04 10280   0.123E-01    0.131E-01
DAV:  10    -0.755479529434E+03    0.17152E-03   -0.17673E-04  7510   0.983E-02    0.800E-02
DAV:  11    -0.755479444701E+03    0.84733E-04   -0.33345E-04  7840   0.798E-02    0.581E-02
DAV:  12    -0.755479444389E+03    0.31185E-06   -0.13835E-04  6790   0.575E-02
   1 F= -.75547944E+03 E0= -.75547944E+03  d E =-.266141E-36

S18, as DFT relaxed it:
Pm; a 12.190, b 3.548, c 22.540, α 90.0, β 91.3, γ 90.0
K 1a 0.051 0.000 0.112
K 1a 0.521 0.000 0.107
Rb 1a 0.022 0.000 0.945
Rb 1a 0.759 0.000 0.863
Rb 1a 0.026 0.000 0.604
Rb 1a 0.015 0.000 0.432
Rb 1a 0.511 0.000 0.442
Rb 1a 0.786 0.000 0.184
Ca 1a 0.762 0.000 0.710
Ca 1b 0.020 0.500 0.774
Ca 1b 0.490 0.500 0.779
Ca 1a 0.259 0.000 0.857
Ca 1b 0.265 0.500 0.524
Ca 1a 0.272 0.000 0.689
Ca 1a 0.779 0.000 0.341
Ca 1b 0.048 0.500 0.264
Ca 1b 0.531 0.500 0.272
Ca 1a 0.273 0.000 0.355
Ca 1b 0.272 0.500 0.023
Ca 1a 0.294 0.000 0.190
Au 1a 0.758 0.000 0.527
Au 1b 0.534 0.500 0.950
Au 1b 0.563 0.500 0.596
Au 1b 0.756 0.500 0.024
F 1b 0.452 0.500 0.527
F 1b 0.086 0.500 0.517
F 1b 0.391 0.500 0.688
F 1b 0.142 0.500 0.869
F 1a 0.965 0.000 0.831
F 1b 0.154 0.500 0.673
F 1a 0.261 0.000 0.961
F 1b 0.594 0.500 0.868
F 1a 0.949 0.000 0.712
F 1b 0.661 0.500 0.669
F 1a 0.375 0.000 0.776
F 1b 0.807 0.500 0.767
F 1a 0.604 0.000 0.764
F 1b 0.842 0.500 0.949
F 1a 0.805 0.000 0.613
F 1a 0.157 0.000 0.770
F 1a 0.264 0.000 0.586
F 1b 0.372 0.500 0.863
F 1b 0.459 0.500 0.029
F 1b 0.094 0.500 0.032
F 1b 0.408 0.500 0.178
F 1b 0.148 0.500 0.359
F 1b 0.873 0.500 0.379
F 1b 0.177 0.500 0.178
F 1a 0.268 0.000 0.459
F 1a 0.591 0.000 0.335
F 1a 0.943 0.000 0.287
F 1b 0.954 0.500 0.178
F 1a 0.389 0.000 0.277
F 1b 0.731 0.500 0.279
F 1a 0.578 0.000 0.214
F 1a 0.727 0.000 0.440
F 1b 0.681 0.500 0.101
F 1a 0.168 0.000 0.267
F 1a 0.286 0.000 0.087
F 1b 0.384 0.500 0.374
K has 7 or 8 F at 2.50–2.94 Å; Rb has 7 or 8 F at 2.62–3.12 Å; Ca has 6 to 8 F at 2.18–2.61 Å; Au has 2 F at 1.99–2.03 Å.

The relaxation of S18 on the coarser k-mesh, printed by the script:
step   energy/eV  volume/Å³  force/(eV/Å)  pressure/GPa  cycles
   1  -755.33136    982.575         0.321        -0.258      57
   2  -755.31776    963.052        0.3341         0.836      21
   3  -755.37355    974.125        0.0668         0.011      20
   4  -755.37376    973.997        0.0662        -0.021      24
   5  -755.37644    974.553        0.0155        -0.056      24

VASP's OSZICAR for S18, on the final 7×2×1 k-mesh:
       N       E                     dE             d eps       ncg     rms          rms(c)
DAV:   1    -0.755669242725E+03   -0.75567E+03   -0.12954E+01  8320   0.209E+01    0.985E+00
DAV:   2    -0.755454146295E+03    0.21510E+00   -0.24699E+00  8420   0.108E+01    0.166E+01
DAV:   3    -0.755464897786E+03   -0.10751E-01   -0.29428E-01  9600   0.246E+00    0.148E+01
DAV:   4    -0.755431345369E+03    0.33552E-01   -0.10446E-01  9520   0.231E+00    0.671E+00
DAV:   5    -0.755401492675E+03    0.29853E-01   -0.12212E-01  9780   0.207E+00    0.697E+00
DAV:   6    -0.755397534485E+03    0.39582E-02   -0.48117E-02  9790   0.120E+00    0.465E+00
DAV:   7    -0.755401356155E+03   -0.38217E-02   -0.10134E-01  9080   0.148E+00    0.275E+00
DAV:   8    -0.755393333079E+03    0.80231E-02   -0.20567E-02  9470   0.112E+00    0.107E+00
DAV:   9    -0.755392361172E+03    0.97191E-03   -0.27310E-02  9700   0.839E-01    0.333E-01
DAV:  10    -0.755391947302E+03    0.41387E-03   -0.36552E-03  9650   0.327E-01    0.268E-01
DAV:  11    -0.755391791188E+03    0.15611E-03   -0.75863E-04  9550   0.118E-01    0.120E-01
DAV:  12    -0.755391766092E+03    0.25095E-04   -0.19658E-04  8440   0.649E-02    0.191E-01
DAV:  13    -0.755391672472E+03    0.93621E-04   -0.34817E-05  4940   0.550E-02    0.187E-01
DAV:  14    -0.755391540760E+03    0.13171E-03   -0.37649E-04  8460   0.126E-01    0.885E-02
DAV:  15    -0.755391551837E+03   -0.11077E-04   -0.24598E-04  8560   0.579E-02    0.134E-01
DAV:  16    -0.755391553145E+03   -0.13083E-05   -0.11329E-05  4160   0.247E-02
   1 F= -.75539155E+03 E0= -.75539155E+03  d E =-.108375E-16

S146, as DFT relaxed it:
P1; a 3.522, b 11.320, c 12.073, α 89.2, β 90.0, γ 90.0
K 0.204 0.126 0.965
Rb 0.204 0.793 0.994
Rb 0.204 0.781 0.484
Rb 0.204 0.612 0.243
Ca 0.205 0.302 0.226
Ca 0.704 0.449 0.977
Ca 0.704 0.451 0.496
Ca 0.204 0.291 0.726
Ca 0.704 0.960 0.739
Ca 0.204 0.626 0.745
Au 0.703 0.988 0.195
Au 0.704 0.091 0.444
F 0.703 0.953 0.550
F 0.704 0.963 0.921
F 0.704 0.662 0.632
F 0.704 0.261 0.847
F 0.204 0.327 0.041
F 0.704 0.649 0.864
F 0.204 0.086 0.737
F 0.706 0.237 0.348
F 0.204 0.564 0.034
F 0.704 0.622 0.407
F 0.204 0.469 0.616
F 0.704 0.421 0.189
F 0.205 0.413 0.385
F 0.700 0.160 0.149
F 0.706 0.813 0.216
F 0.204 0.451 0.838
F 0.204 0.835 0.743
F 0.704 0.282 0.608
K has 8 F at 2.46–2.87 Å; Rb has 6 to 8 F at 2.59–3.19 Å; Ca has 6 to 9 F at 2.20–2.66 Å; Au has 2 F at 1.99–2.02 Å.

The relaxation of S146 on the coarser k-mesh, printed by the script:
step   energy/eV  volume/Å³  force/(eV/Å)  pressure/GPa  cycles
   1  -377.48296    487.123        0.3227        -0.275      15
   2  -377.48995    477.438        0.3185         0.691      28
   3  -377.51584    480.685        0.0671        -0.021      16
   4    -377.517    481.251        0.0169        -0.049      23

VASP's OSZICAR for S146, on the final 7×2×2 k-mesh:
       N       E                     dE             d eps       ncg     rms          rms(c)
DAV:   1    -0.377724908114E+03   -0.37772E+03   -0.84095E+00  8264   0.182E+01    0.703E+00
DAV:   2    -0.377519864033E+03    0.20504E+00   -0.10615E+00  9392   0.101E+01    0.466E+00
DAV:   3    -0.377524993050E+03   -0.51290E-02   -0.20699E-01 10296   0.251E+00    0.426E+00
DAV:   4    -0.377525475363E+03   -0.48231E-03   -0.18911E-02 10496   0.778E-01    0.334E+00
DAV:   5    -0.377524412507E+03    0.10629E-02   -0.16108E-02  9864   0.848E-01    0.641E-01
DAV:   6    -0.377524564409E+03   -0.15190E-03   -0.39594E-03 10312   0.405E-01    0.217E-01
DAV:   7    -0.377524596897E+03   -0.32487E-04   -0.11197E-03 10504   0.175E-01    0.192E-01
DAV:   8    -0.377524598272E+03   -0.13756E-05   -0.38970E-04 10528   0.130E-01    0.871E-02
DAV:   9    -0.377524597240E+03    0.10321E-05   -0.11590E-04  9096   0.602E-02    0.779E-02
DAV:  10    -0.377524583267E+03    0.13973E-04   -0.32873E-05  5688   0.459E-02    0.259E-02
DAV:  11    -0.377524582730E+03    0.53745E-06   -0.20690E-05  4776   0.361E-02
   1 F= -.37752458E+03 E0= -.37752458E+03  d E =-.128986E-18

RbF, as DFT relaxed it:
Fm-3m; a 5.595, b 5.595, c 5.595, α 90.0, β 90.0, γ 90.0
Rb 4a 0.000 0.000 0.000
F 4b 0.500 0.000 0.000
Rb has 6 F at 2.80 Å.

The relaxation of RbF on the coarser k-mesh, printed by the script:
step  energy/eV  volume/Å³  force/(eV/Å)  pressure/GPa  cycles
   1  -24.49547     44.663             0        -0.603       9
   2  -24.49707     43.775             0          0.02      12

VASP's OSZICAR for RbF, on the final 7×7×7 k-mesh:
       N       E                     dE             d eps       ncg     rms          rms(c)
DAV:   1    -0.244984874061E+02   -0.24498E+02   -0.26954E-01  1360   0.251E+00    0.429E+00
DAV:   2    -0.244972652112E+02    0.12222E-02   -0.17922E-02  2240   0.725E-01    0.225E+00
DAV:   3    -0.244971935585E+02    0.71653E-04   -0.55967E-03  1840   0.242E-01    0.264E+00
DAV:   4    -0.244969980265E+02    0.19553E-03   -0.77911E-04  2048   0.879E-02    0.518E-01
DAV:   5    -0.244971034469E+02   -0.10542E-03   -0.25772E-04  2192   0.568E-02    0.837E-01
DAV:   6    -0.244970865750E+02    0.16872E-04   -0.81025E-05  2016   0.229E-02    0.380E-02
DAV:   7    -0.244970861649E+02    0.41015E-06   -0.17853E-06  1600   0.550E-03
   1 F= -.24497086E+02 E0= -.24497086E+02  d E =-.249879E-35

K2Ca3F8, as DFT relaxed it:
C2/m; a 12.287, b 7.039, c 5.913, α 90.0, β 111.4, γ 90.0
K 4i 0.718 0.000 0.653
Ca 2c 0.000 0.000 0.500
Ca 4g 0.000 0.741 0.000
F 4i 0.897 0.500 0.055
F 4i 0.906 0.000 0.088
F 8j 0.606 0.715 0.392
K has 6 F at 2.60–2.76 Å; Ca has 6 F at 2.21–2.32 Å.

The relaxation of K2Ca3F8 on the coarser k-mesh, printed by the script:
step   energy/eV  volume/Å³  force/(eV/Å)  pressure/GPa  cycles
   1  -123.17474    243.578         0.079        -0.832       9
   2  -123.18766    238.734        0.0762         -0.16      13
   3  -123.19222    238.075        0.0031         -0.01      12

VASP's OSZICAR for K2Ca3F8, on the final 4×4×4 k-mesh:
       N       E                     dE             d eps       ncg     rms          rms(c)
DAV:   1    -0.123192990449E+03   -0.12319E+03   -0.18688E+00  4396   0.143E+01    0.119E+00
DAV:   2    -0.123191688292E+03    0.13022E-02   -0.16131E-01  5544   0.394E+00    0.141E+00
DAV:   3    -0.123191367873E+03    0.32042E-03   -0.11146E-02  5646   0.933E-01    0.121E+00
DAV:   4    -0.123190474361E+03    0.89351E-03   -0.37955E-03  5592   0.451E-01    0.390E-01
DAV:   5    -0.123190500762E+03   -0.26401E-04   -0.16611E-03  6128   0.293E-01    0.831E-02
DAV:   6    -0.123190527958E+03   -0.27196E-04   -0.13887E-04  5320   0.114E-01    0.273E-02
DAV:   7    -0.123190523167E+03    0.47913E-05   -0.11171E-05  3672   0.502E-02    0.157E-02
DAV:   8    -0.123190523527E+03   -0.36021E-06   -0.35435E-06  2920   0.210E-02
   1 F= -.12319052E+03 E0= -.12319052E+03  d E =-.243603E-30

K4Au3F12, as DFT relaxed it:
Im-3; a 9.132, b 9.132, c 9.132, α 90.0, β 90.0, γ 90.0
K 8c 0.250 0.250 0.250
Au 6b 0.000 0.500 0.000
F 24g 0.155 0.000 0.652
K has 6 F at 2.60 Å; Au has 4 F at 1.98 Å.

The relaxation of K4Au3F12 on the coarser k-mesh, printed by the script:
step   energy/eV  volume/Å³  force/(eV/Å)  pressure/GPa  cycles
   1  -252.38181    389.512        0.5028         0.868      23
   2  -252.39645    381.773        0.5068         1.371      15
   3  -252.46656    380.766        0.0597        -0.184      12
   4  -252.46768    380.734        0.0042        -0.016      14

VASP's OSZICAR for K4Au3F12, on the final 5×5×5 k-mesh:
       N       E                     dE             d eps       ncg     rms          rms(c)
DAV:   1     0.443991982833E+04    0.44399E+04   -0.84790E+04  5512   0.192E+03
DAV:   2     0.731792500129E+03   -0.37081E+04   -0.35270E+04  6544   0.988E+02
DAV:   3    -0.216514793965E+03   -0.94831E+03   -0.90201E+03  9632   0.543E+02
DAV:   4    -0.346906648635E+03   -0.13039E+03   -0.12639E+03  9512   0.274E+02
DAV:   5    -0.358435497391E+03   -0.11529E+02   -0.11208E+02  9920   0.725E+01
DAV:   6    -0.359395930042E+03   -0.96043E+00   -0.93522E+00  9168   0.192E+01    0.493E+01
DAV:   7    -0.257433269504E+03    0.10196E+03   -0.63131E+01  8432   0.628E+01    0.330E+01
DAV:   8    -0.252112118408E+03    0.53212E+01   -0.21277E+01  9768   0.390E+01    0.328E+01
DAV:   9    -0.252373826350E+03   -0.26171E+00   -0.15994E+00  9020   0.805E+00    0.308E+01
DAV:  10    -0.252437312618E+03   -0.63486E-01   -0.14864E+00  7760   0.120E+01    0.789E+00
DAV:  11    -0.252475662219E+03   -0.38350E-01   -0.46628E-01  9330   0.742E+00    0.369E+00
DAV:  12    -0.252487972497E+03   -0.12310E-01   -0.64771E-02  8464   0.365E+00    0.113E+00
DAV:  13    -0.252494421726E+03   -0.64492E-02   -0.12955E-02  9246   0.103E+00    0.101E+00
DAV:  14    -0.252503366872E+03   -0.89451E-02   -0.14323E-02  7296   0.725E-01    0.370E-01
DAV:  15    -0.252503315064E+03    0.51808E-04   -0.10619E-03  9144   0.292E-01    0.277E-01
DAV:  16    -0.252504366775E+03   -0.10517E-02   -0.69319E-04  7296   0.198E-01    0.694E-02
DAV:  17    -0.252504709924E+03   -0.34315E-03   -0.14360E-04  7584   0.770E-02    0.650E-02
DAV:  18    -0.252505218689E+03   -0.50877E-03   -0.15593E-04  5968   0.638E-02    0.461E-02
DAV:  19    -0.252505445824E+03   -0.22713E-03   -0.14038E-04  6808   0.583E-02    0.158E-02
DAV:  20    -0.252505486719E+03   -0.40895E-04   -0.24442E-05  5376   0.295E-02    0.118E-02
DAV:  21    -0.252505495255E+03   -0.85367E-05   -0.13183E-05  5096   0.220E-02    0.145E-02
DAV:  22    -0.252505499584E+03   -0.43283E-05   -0.36236E-06  4152   0.193E-02
   1 F= -.25250550E+03 E0= -.25246768E+03  d E =-.756335E-01  mag=     1.0001

Rb4Au3F12, as DFT relaxed it:
Im-3; a 9.530, b 9.530, c 9.530, α 90.0, β 90.0, γ 90.0
Rb 8c 0.250 0.250 0.250
Au 6b 0.000 0.500 0.000
F 24g 0.148 0.000 0.646
Rb has 6 F at 2.76 Å; Au has 4 F at 1.98 Å.

The relaxation of Rb4Au3F12 on the coarser k-mesh, printed by the script:
step   energy/eV  volume/Å³  force/(eV/Å)  pressure/GPa  cycles
   1  -282.87696    440.641         0.504         0.898      25
   2  -282.88722    431.887        0.4995         1.308      25
   3  -282.95394    433.215        0.0674        -0.196      17
   4  -282.95532    432.759        0.0035         -0.02      23

VASP's OSZICAR for Rb4Au3F12, on the final 5×5×5 k-mesh:
       N       E                     dE             d eps       ncg     rms          rms(c)
DAV:   1     0.314723194267E+04    0.31472E+04   -0.93152E+04  5624   0.185E+03
DAV:   2     0.315018009018E+03   -0.28322E+04   -0.26228E+04  6432   0.939E+02
DAV:   3    -0.323078513481E+03   -0.63810E+03   -0.61878E+03  9688   0.469E+02
DAV:   4    -0.381083205764E+03   -0.58005E+02   -0.56753E+02  9584   0.196E+02
DAV:   5    -0.387251757555E+03   -0.61686E+01   -0.60988E+01  9968   0.522E+01
DAV:   6    -0.388506908125E+03   -0.12552E+01   -0.12502E+01  9824   0.160E+01    0.212E+02
DAV:   7    -0.287777501183E+03    0.10073E+03   -0.65334E+01  9032   0.661E+01    0.582E+01
DAV:   8    -0.283289787779E+03    0.44877E+01   -0.13523E+01  9848   0.296E+01    0.433E+01
DAV:   9    -0.283136855910E+03    0.15293E+00   -0.19695E+00  9968   0.961E+00    0.445E+01
DAV:  10    -0.283102005742E+03    0.34850E-01   -0.31860E-01  9032   0.426E+00    0.305E+01
DAV:  11    -0.282939855551E+03    0.16215E+00   -0.97491E-01  8024   0.683E+00    0.321E+01
DAV:  12    -0.282974073512E+03   -0.34218E-01   -0.84897E-01  9600   0.783E+00    0.220E+01
DAV:  13    -0.282966877492E+03    0.71960E-02   -0.51933E-01  8912   0.642E+00    0.253E+01
DAV:  14    -0.282984941483E+03   -0.18064E-01   -0.10241E-01  8520   0.194E+00    0.942E+00
DAV:  15    -0.282986152745E+03   -0.12113E-02   -0.87485E-03  8600   0.508E-01    0.657E+00
DAV:  16    -0.282988961400E+03   -0.28087E-02   -0.15735E-02  7520   0.380E-01    0.561E+00
DAV:  17    -0.282993184636E+03   -0.42232E-02   -0.18188E-02  8504   0.382E-01    0.127E+01
DAV:  18    -0.282991082271E+03    0.21024E-02   -0.13708E-02  9096   0.425E-01    0.641E+00
DAV:  19    -0.282991110235E+03   -0.27964E-04   -0.49343E-03  8792   0.241E-01    0.326E+00
DAV:  20    -0.282991398688E+03   -0.28845E-03   -0.40420E-03  9072   0.166E-01    0.920E-01
DAV:  21    -0.282991618883E+03   -0.22020E-03   -0.84015E-04  8192   0.149E-01    0.295E-01
DAV:  22    -0.282991981836E+03   -0.36295E-03   -0.14567E-04  6016   0.487E-02    0.370E-01
DAV:  23    -0.282992352007E+03   -0.37017E-03   -0.23831E-04  6664   0.547E-02    0.638E-01
DAV:  24    -0.282992455922E+03   -0.10391E-03   -0.60698E-05  6320   0.391E-02    0.561E-01
DAV:  25    -0.282992490940E+03   -0.35018E-04   -0.35902E-05  5800   0.261E-02    0.231E-01
DAV:  26    -0.282992492733E+03   -0.17932E-05   -0.17923E-05  4936   0.196E-02
   1 F= -.28299249E+03 E0= -.28295514E+03  d E =-.747143E-01  mag=     0.9997
